# A search under pressure: KRbTa3AuO9

DFT here is VASP in r²SCAN+rVV10.

S1898 at 5 GPa, as DFT relaxed it:
Pmm2; a 3.959, b 11.870, c 7.923, α 90.0, β 90.0, γ 90.0
K 2h 0.500 0.833 0.000
Rb 2h 0.500 0.832 0.500
Ta 2g 0.000 0.335 0.752
Ta 2g 0.000 0.335 0.247
Ta 1a 0.000 0.000 0.752
Ta 1a 0.000 0.000 0.249
Au 1d 0.500 0.500 0.000
Au 1d 0.500 0.500 0.499
O 1b 0.000 0.500 0.767
O 1b 0.000 0.500 0.234
O 2g 0.000 0.327 0.000
O 2g 0.000 0.341 0.500
O 2h 0.500 0.334 0.752
O 2h 0.500 0.334 0.249
O 2g 0.000 0.167 0.249
O 2g 0.000 0.168 0.751
O 1c 0.500 0.000 0.755
O 1a 0.000 0.000 0.000
O 1c 0.500 0.000 0.245
O 1a 0.000 0.000 0.500
K has 12 O at 2.74–2.80 Å; Rb has 12 O at 2.79–2.85 Å; Ta has 6 O at 1.95–2.01 Å; Au has 12 O at 2.71–2.90 Å.

VASP's OSZICAR for S1898 at 5 GPa, and the stress from its OUTCAR, to which the script adds a correction for the finite basis (the Pulay stress):
       N       E                     dE             d eps       ncg     rms          rms(c)
DAV:   1    -0.633487905907E+03   -0.63349E+03   -0.15003E+01 10515   0.283E+01    0.851E+01
DAV:   2    -0.632862099873E+03    0.62581E+00   -0.25273E+00 11130   0.150E+01    0.594E+01
DAV:   3    -0.632890095506E+03   -0.27996E-01   -0.30895E+00 11265   0.161E+01    0.120E+01
DAV:   4    -0.632696098018E+03    0.19400E+00   -0.90043E-01 10785   0.833E+00    0.442E+00
DAV:   5    -0.632707622224E+03   -0.11524E-01   -0.22974E-01 11580   0.214E+00    0.112E+00
DAV:   6    -0.632706964122E+03    0.65810E-03   -0.15645E-02 12300   0.846E-01    0.540E-01
DAV:   7    -0.632707209216E+03   -0.24509E-03   -0.40867E-03 12285   0.365E-01    0.718E-01
DAV:   8    -0.632707144493E+03    0.64723E-04   -0.10964E-03 12915   0.223E-01    0.548E-01
DAV:   9    -0.632707132675E+03    0.11818E-04   -0.19735E-04 12255   0.775E-02    0.469E-01
DAV:  10    -0.632707119664E+03    0.13010E-04   -0.10442E-04 11025   0.551E-02    0.945E-02
DAV:  11    -0.632707115408E+03    0.42565E-05   -0.13760E-05  6090   0.322E-02
   1 F= -.63270712E+03 E0= -.63270712E+03  d E =-.133557E-42
  in kB      47.09709    46.94499    47.15721     0.00000     0.00000     0.07633
  external pressure =       47.07 kB  Pullay stress =        0.00 kB

S1900 at 5 GPa, as DFT relaxed it:
Cm; a 5.600, b 5.600, c 11.882, α 90.0, β 90.1, γ 90.0
K 2a 0.001 0.000 0.002
Rb 2a 0.999 0.000 0.667
Ta 2a 0.505 0.000 0.169
Ta 2a 0.500 0.000 0.499
Ta 2a 0.500 0.000 0.837
Au 2a 0.001 0.000 0.332
O 2a 0.499 0.000 0.001
O 4b 0.250 0.249 0.164
O 2a 0.498 0.000 0.332
O 4b 0.747 0.251 0.497
O 2a 0.499 0.000 0.665
O 4b 0.749 0.750 0.836
K has 12 O at 2.75–2.81 Å; Rb has 12 O at 2.80–2.83 Å; Ta has 6 O at 1.94–2.04 Å; Au has 12 O at 2.77–2.82 Å.

VASP's OSZICAR for S1900 at 5 GPa, and the stress from its OUTCAR, to which the script adds a correction for the finite basis (the Pulay stress):
       N       E                     dE             d eps       ncg     rms          rms(c)
DAV:   1    -0.316521178714E+03   -0.31652E+03   -0.61356E+00  6336   0.269E+01    0.658E+01
DAV:   2    -0.316357691394E+03    0.16349E+00   -0.52110E-01  7896   0.986E+00    0.422E+01
DAV:   3    -0.316369717324E+03   -0.12026E-01   -0.35906E-01  7738   0.602E+00    0.280E+00
DAV:   4    -0.316351406189E+03    0.18311E-01   -0.69542E-02  8232   0.357E+00    0.913E-01
DAV:   5    -0.316351941719E+03   -0.53553E-03   -0.21960E-02  8674   0.109E+00    0.595E-01
DAV:   6    -0.316351927544E+03    0.14175E-04   -0.15334E-03  8528   0.351E-01    0.503E-01
DAV:   7    -0.316351950238E+03   -0.22694E-04   -0.35864E-04  8554   0.126E-01    0.112E-01
DAV:   8    -0.316351942903E+03    0.73345E-05   -0.93169E-05  8296   0.751E-02    0.820E-02
DAV:   9    -0.316351937923E+03    0.49800E-05   -0.22152E-05  6080   0.584E-02    0.704E-02
DAV:  10    -0.316351937363E+03    0.56014E-06   -0.64067E-06  3744   0.253E-02
   1 F= -.31635194E+03 E0= -.31635194E+03  d E =-.853716E-17
  in kB      47.81528    47.71369    47.38931     0.00000     0.00000    -0.22805
  external pressure =       47.64 kB  Pullay stress =        0.00 kB

S847 at 5 GPa, as DFT relaxed it:
P1; a 7.502, b 7.954, c 9.168, α 113.7, β 100.3, γ 106.7
K 0.067 0.044 0.435
K 0.173 0.212 0.160
Rb 0.642 0.588 0.226
Rb 0.373 0.426 0.767
Ta 0.506 0.996 0.161
Ta 0.814 0.340 0.490
Ta 0.840 0.326 0.819
Ta 0.176 0.664 0.157
Ta 0.187 0.655 0.489
Ta 0.481 0.008 0.821
Au 0.813 0.807 0.979
Au 0.838 0.836 0.663
O 0.721 0.044 0.343
O 0.665 0.984 0.006
O 0.400 0.707 0.070
O 0.597 0.292 0.309
O 0.278 0.955 0.243
O 0.346 0.026 0.979
O 0.066 0.376 0.995
O 0.978 0.294 0.659
O 0.717 0.035 0.732
O 0.955 0.629 0.970
O 0.618 0.294 0.910
O 0.678 0.371 0.651
O 0.397 0.714 0.678
O 0.330 0.622 0.330
O 0.055 0.374 0.413
O 0.278 0.959 0.632
O 0.952 0.634 0.579
O 0.023 0.684 0.307
K has 6 O at 2.51–2.99 Å; Rb has 5 or 6 O at 2.62–3.21 Å; Ta has 6 O at 1.90–2.09 Å; Au has 2 O at 1.99–2.00 Å.

VASP's OSZICAR for S847 at 5 GPa, and the stress from its OUTCAR, to which the script adds a correction for the finite basis (the Pulay stress):
       N       E                     dE             d eps       ncg     rms          rms(c)
DAV:   1    -0.634151322124E+03   -0.63415E+03   -0.11649E+01 13424   0.150E+01    0.129E+02
DAV:   2    -0.633774778481E+03    0.37654E+00   -0.20618E+00 16624   0.903E+00    0.784E+01
DAV:   3    -0.633775912159E+03   -0.11337E-02   -0.40180E-01 16664   0.544E+00    0.479E+00
DAV:   4    -0.633765474415E+03    0.10438E-01   -0.10076E-01 16800   0.208E+00    0.330E+00
DAV:   5    -0.633765025788E+03    0.44863E-03   -0.43319E-02 16928   0.146E+00    0.135E+00
DAV:   6    -0.633764735018E+03    0.29077E-03   -0.69684E-03 16760   0.571E-01    0.437E-01
DAV:   7    -0.633764824236E+03   -0.89217E-04   -0.23123E-03 17240   0.259E-01    0.354E-01
DAV:   8    -0.633764848791E+03   -0.24555E-04   -0.47480E-04 17104   0.120E-01    0.971E-02
DAV:   9    -0.633764848559E+03    0.23171E-06   -0.13530E-04 15080   0.668E-02    0.241E-02
DAV:  10    -0.633764849921E+03   -0.13619E-05   -0.34681E-05  9888   0.406E-02
   1 F= -.63376485E+03 E0= -.63376485E+03  d E =-.877017E-74
  in kB      48.20135    48.03054    48.08851     0.22298    -0.09057    -0.03475
  external pressure =       48.11 kB  Pullay stress =        0.00 kB

Au at 5 GPa, as DFT relaxed it:
Fm-3m; a 4.064, b 4.064, c 4.064, α 90.0, β 90.0, γ 90.0
Au 4b 0.500 0.000 0.000
Au has 12 neighbours at 2.87 Å.

VASP's OSZICAR for Au at 5 GPa, and the stress from its OUTCAR, to which the script adds a correction for the finite basis (the Pulay stress):
       N       E                     dE             d eps       ncg     rms          rms(c)
DAV:   1    -0.494329528904E+02   -0.49433E+02   -0.59510E-01  8040   0.126E+01    0.528E+00
DAV:   2    -0.494201886378E+02    0.12764E-01   -0.84858E-03  7920   0.176E+00    0.349E+00
DAV:   3    -0.494195470279E+02    0.64161E-03   -0.33742E-03  7928   0.841E-01    0.624E-01
DAV:   4    -0.494194252640E+02    0.12176E-03   -0.28047E-04  7376   0.450E-01    0.304E-02
DAV:   5    -0.494194348971E+02   -0.96331E-05   -0.14398E-05  6760   0.379E-02    0.184E-02
DAV:   6    -0.494194370858E+02   -0.21887E-05   -0.35150E-07  6280   0.139E-02    0.121E-03
DAV:   7    -0.494194371558E+02   -0.69903E-07   -0.77743E-08  3824   0.277E-03
   1 F= -.49419437E+02 E0= -.49418959E+02  d E =-.955955E-03
  in kB      51.37849    51.37849    51.37849    -0.00000    -0.00000    -0.00000
  external pressure =       51.38 kB  Pullay stress =        0.00 kB

Au2O3 at 5 GPa, as DFT relaxed it:
Fdd2; a 10.516, b 12.781, c 3.710, α 90.0, β 90.0, γ 90.0
Au 16b 0.868 0.546 0.246
O 8a 0.000 0.000 0.080
O 16b 0.769 0.918 0.871
Au has 4 O at 1.95–2.05 Å.

VASP's OSZICAR for Au2O3 at 5 GPa, and the stress from its OUTCAR, to which the script adds a correction for the finite basis (the Pulay stress):
       N       E                     dE             d eps       ncg     rms          rms(c)
DAV:   1    -0.233859065117E+03   -0.23386E+03   -0.29957E+00 17436   0.207E+01    0.794E+00
DAV:   2    -0.233842761470E+03    0.16304E-01   -0.15821E-01 19012   0.691E+00    0.611E+00
DAV:   3    -0.233845903102E+03   -0.31416E-02   -0.35512E-02 17748   0.403E+00    0.231E+00
DAV:   4    -0.233836766309E+03    0.91368E-02   -0.85215E-03 18620   0.211E+00    0.374E-01
DAV:   5    -0.233837074887E+03   -0.30858E-03   -0.37974E-03 17548   0.413E-01    0.103E-01
DAV:   6    -0.233837040004E+03    0.34883E-04   -0.14157E-04 16444   0.165E-01    0.659E-02
DAV:   7    -0.233837050497E+03   -0.10493E-04   -0.39835E-05 14476   0.583E-02    0.179E-02
DAV:   8    -0.233837051783E+03   -0.12860E-05   -0.37390E-06  7012   0.427E-02
   1 F= -.23383705E+03 E0= -.23383705E+03  d E =-.231931E-19
  in kB      47.23981    47.29479    46.94983     0.00000     0.00000     0.00000
  external pressure =       47.16 kB  Pullay stress =        0.00 kB

K2Ta4O11 at 5 GPa, as DFT relaxed it:
R-3c; a 6.217, b 6.217, c 36.569, α 90.0, β 90.0, γ 120.0
K 12c 0.333 0.667 0.341
Ta 6b 0.667 0.333 0.333
Ta 18e 0.368 0.000 0.250
O 36f 0.431 0.058 0.302
O 12c 0.333 0.667 0.261
O 18e 0.000 0.753 0.250
K has 7 O at 2.62–2.95 Å; Ta has 6 O at 1.94–2.02 Å.

VASP's OSZICAR for K2Ta4O11 at 5 GPa, and the stress from its OUTCAR, to which the script adds a correction for the finite basis (the Pulay stress):
       N       E                     dE             d eps       ncg     rms          rms(c)
DAV:   1    -0.670229907558E+03   -0.67023E+03   -0.11732E+01  8536   0.140E+01    0.124E+02
DAV:   2    -0.669647850902E+03    0.58206E+00   -0.16204E+00 10552   0.780E+00    0.708E+01
DAV:   3    -0.669671271402E+03   -0.23420E-01   -0.19846E-01 11416   0.237E+00    0.100E+01
DAV:   4    -0.669668758877E+03    0.25125E-02   -0.22112E-02 10920   0.102E+00    0.556E-01
DAV:   5    -0.669668887932E+03   -0.12905E-03   -0.55429E-03 10904   0.260E-01    0.529E-01
DAV:   6    -0.669668792955E+03    0.94977E-04   -0.60646E-04 10344   0.182E-01    0.101E-01
DAV:   7    -0.669668789185E+03    0.37695E-05   -0.15713E-04  8544   0.534E-02    0.292E-02
DAV:   8    -0.669668780123E+03    0.90628E-05   -0.51330E-05  7704   0.535E-02
   1 F= -.66966878E+03 E0= -.66966878E+03  d E =-.403157E-15
  in kB      48.11906    48.11906    47.51448    -0.00000     0.00000     0.00000
  external pressure =       47.92 kB  Pullay stress =        0.00 kB

RbTaO3 at 5 GPa, as DFT relaxed it:
R3m; a 5.649, b 5.649, c 6.918, α 90.0, β 90.0, γ 120.0
Rb 3a 0.000 0.000 0.973
Ta 3a 0.000 0.000 0.474
O 9b 0.333 0.167 0.639
Rb has 12 O at 2.82–2.83 Å; Ta has 6 O at 1.99–2.01 Å.

VASP's OSZICAR for RbTaO3 at 5 GPa, and the stress from its OUTCAR, to which the script adds a correction for the finite basis (the Pulay stress):
       N       E                     dE             d eps       ncg     rms          rms(c)
DAV:   1    -0.983687163544E+02   -0.98369E+02   -0.14654E+00  3200   0.958E+00    0.390E+01
DAV:   2    -0.983538891960E+02    0.14827E-01   -0.68015E-02  6112   0.160E+00    0.260E+01
DAV:   3    -0.983571501630E+02   -0.32610E-02   -0.28583E-02  4864   0.141E+00    0.361E+00
DAV:   4    -0.983536749963E+02    0.34752E-02   -0.55182E-03  5440   0.561E-01    0.186E+00
DAV:   5    -0.983534785941E+02    0.19640E-03   -0.16495E-03  5152   0.228E-01    0.133E+00
DAV:   6    -0.983534240623E+02    0.54532E-04   -0.16054E-04  5744   0.474E-02    0.250E-01
DAV:   7    -0.983534234920E+02    0.57036E-06   -0.87900E-06  5328   0.156E-02
   1 F= -.98353423E+02 E0= -.98353423E+02  d E =-.272883E-73
  in kB      48.45718    48.45718    48.54916    -0.00000     0.00000    -0.00000
  external pressure =       48.49 kB  Pullay stress =        0.00 kB

Further known sources of error: forms, sites, paths or phases that the search missed.
